# Ion migration: Fe5Pd4O2F14, polymorph S6

The nominal charges in Fe5Pd4O2F14 are Fe +2, Pd +2, O -2 and F -1.

Barrier for an F vacancy to cross polymorph S6 over F's own sites only, by nudged elastic bands in the learned potential, with a nominal charge that would be screened if this is a metal, as it was in the DFT relaxation (300 sites; 49 of 49 bands converged); each is a saddle above the lowest vacancy, and ± is the change in the limiting hop's own barrier in a larger box,
  though a way in more directions may need an earlier row's hop too, and share its error; indices refer to the smallest cell (a, b, c = 5.37, 5.46, 27.46 Å; α, β, γ = 87°, 89°, 61°), whose axes needn't be the conventional cell's; hops over 3.10 Å were tried only where needed to join the sites, so a barrier may be too high
crosses                    barrier (eV)
along [1 −1 0]             1.04 ± 0.01
within the (0 0 1) planes  1.08 ± 0.02
in all three directions    2.09 ± 0.01

Elements whose vacancies were not tried
O, Fe, Pd

Configurations for which the potential warned that its answers are less reliable, which the errors here leave out
in              share (%)
the bands of F  78

Not in the ±: the barriers to crossing for F may be far too high, and the easiest direction and ion may be others, since the search tried few hops beyond the shortest, and a missing hop can open an easier way.

Wall time and hardware
Nudged elastic bands of F in the learned potential, 299 to 799 atoms, 101490 configurations: 248 s on one NVIDIA H100 shared with up to 1 other run
